# Self-consistent phonons for O6: BaSrV3PbO9

Its self-consistent runs, the preliminary ones and those for corrections included. Energies and band edges depend on the cutoff and k-points, and different programs and functionals share no zero
| Program | Functional | Cutoff (eV) | Cell | Å³/atom | k-points | Energy (eV) | Pressure (GPa) | Largest force (eV/Å) |
| --- | --- | --- | --- | --- | --- | --- | --- | --- |
| Our DFT code | r2scan+rvv10 (spin) | 500 | Ba2Sr2Pb2V6O18 | 11.628 | 10 | −70629.41685 | −0.339 | 0.3968 |
| Our DFT code | r2scan+rvv10 (spin) | 500 | Ba2Sr2Pb2V6O18 | 11.608 | 25 | −70629.39392 | −0.000 | 0.0080 |
| Our DFT code | r2scan+rvv10 (spin) | 500 | Ba2Sr2Pb2V6O18 | 11.608 | 45 | −70629.38115 | 0.030 | 0.0696 |
| Our DFT code | r2scan+rvv10 (spin) | 500 | Ba2Sr2Pb2V6O18 | 11.608 | 32 | −70629.38886 | 0.040 | 0.0377 |
| Our DFT code | r2scan+rvv10 (spin) | 500 | Ba8Sr8Pb8V24O72 | 11.773 | 8 | −282511.40615 | −0.442 | 2.2928 |
| Our DFT code | r2scan+rvv10 (spin) | 500 | Ba8Sr8Pb8V24O72 | 11.773 | 8 | −282512.15616 | −0.330 | 2.5056 |
| Our DFT code | r2scan+rvv10 (spin) | 500 | Ba8Sr8Pb8V24O72 | 11.773 | 8 | −282512.06151 | −0.290 | 3.2222 |
| Our DFT code | r2scan+rvv10 (spin) | 500 | Ba8Sr8Pb8V24O72 | 11.773 | 8 | −282512.81105 | −1.018 | 1.8050 |
| Our DFT code | r2scan+rvv10 (spin) | 500 | Ba8Sr8Pb8V24O72 | 11.773 | 8 | −282511.56215 | −0.254 | 3.6413 |
| Our DFT code | r2scan+rvv10 (spin) | 500 | Ba8Sr8Pb8V24O72 | 11.773 | 8 | −282511.53041 | −0.150 | 2.0876 |
| Our DFT code | r2scan+rvv10 (spin) | 500 | Ba8Sr8Pb8V24O72 | 11.773 | 8 | −282511.81904 | −0.121 | 2.1428 |
| Our DFT code | r2scan+rvv10 (spin) | 500 | Ba8Sr8Pb8V24O72 | 11.773 | 8 | −282511.32808 | 0.014 | 3.1291 |
| Our DFT code | r2scan+rvv10 (spin) | 500 | Ba8Sr8Pb8V24O72 | 11.773 | 8 | −282511.44879 | 0.155 | 2.6390 |
| Our DFT code | r2scan+rvv10 (spin) | 500 | Ba8Sr8Pb8V24O72 | 11.773 | 8 | −282511.61611 | −0.368 | 3.5791 |
| Our DFT code | r2scan+rvv10 (spin) | 500 | Ba8Sr8Pb8V24O72 | 11.773 | 8 | −282512.50125 | −0.293 | 2.8984 |
| Our DFT code | r2scan+rvv10 (spin) | 500 | Ba8Sr8Pb8V24O72 | 11.773 | 8 | −282512.06626 | −0.500 | 2.4570 |
| Our DFT code | r2scan+rvv10 (spin) | 500 | Ba8Sr8Pb8V24O72 | 11.773 | 8 | −282511.77533 | −0.389 | 1.9391 |
| Our DFT code | r2scan+rvv10 (spin) | 500 | Ba8Sr8Pb8V24O72 | 11.773 | 8 | −282511.47698 | 0.130 | 3.2113 |
